# Phonons of Na2HgO2 in DFT: K7Na7Tl7Ag7Hg8O18

Calculated with VASP (r²SCAN+rVV10) and phonopy.

## The displacements

| Run | Atom | Displacement (Å) | Energy above the undisplaced cell (meV) | Restoring force over displacement (eV/Å²) | Electronic steps |
| --- | --- | --- | --- | --- | --- |
| 1 | Na 1 | 0.0155 −0.0031 −0.0123 | 0.73 | 4.005 | 12 |
| 2 | Hg 27 | 0.0155 −0.0031 −0.0123 | 3.52 | 17.276 | 12 |
| 3 | O 40 | 0.0155 −0.0031 −0.0123 | 2.18 | 10.834 | 12 |
| 4 | Na 1 | −0.0155 0.0031 0.0123 | 0.86 | 4.095 | 12 |
| 5 | O 40 | −0.0155 0.0031 0.0123 | 2.27 | 11.009 | 12 |
| 6 | Hg 27 | −0.0155 0.0031 0.0123 | 3.52 | 17.272 | 13 |

## The run that the report quotes

```
DAV:   6    -0.949335235273E+03    0.10724E-02   -0.46550E-04  7768   0.110E-01    0.142E-01
DAV:   7    -0.949334656966E+03    0.57831E-03   -0.71925E-05  7752   0.393E-02    0.380E-02
DAV:   8    -0.949334556860E+03    0.10011E-03   -0.80334E-06  5552   0.165E-02    0.765E-03
DAV:   9    -0.949334609854E+03   -0.52993E-04   -0.23649E-06  3592   0.807E-03    0.503E-03
DAV:  10    -0.949334595625E+03    0.14229E-04   -0.65803E-07  3544   0.538E-03    0.161E-03
DAV:  11    -0.949334591153E+03    0.44728E-05   -0.59266E-07  3448   0.360E-03    0.821E-04
DAV:  12    -0.949334589856E+03    0.12969E-05   -0.28396E-07  3432   0.249E-03
   1 F= -.94933459E+03 E0= -.94933459E+03  d E =-.276033E-29
```

```
  FREE ENERGIE OF THE ION-ELECTRON SYSTEM (eV)
  ---------------------------------------------------
  free  energy   TOTEN  =      -949.33458986 eV

  energy  without entropy=     -949.33458986  energy(sigma->0) =     -949.33458986
 POSITION                                       TOTAL-FORCE (eV/Angst)
 -----------------------------------------------------------------------------------
      1.67353      5.02060      4.64532         0.000241      0.005189      0.000368
      1.67353      1.67353      4.64532         0.001023      0.001642      0.006573
      1.67353     -1.67353      4.64532         0.001319     -0.001306      0.006685
      1.67353     -5.02060      4.64532        -0.000972     -0.001247      0.002755
      3.34707     -0.00000     -1.97569        -0.005065     -0.000080     -0.000434
      5.02060     -5.02060      4.64532         0.000794      0.000659      0.002532
      6.69413     -0.00000     -1.97569        -0.001416      0.000792      0.006035
      6.69413     -3.34707     -1.97569        -0.001090     -0.001085      0.006100
      6.69413     -6.69413     -1.97569         0.000281     -0.005169      0.000847
      0.00000     -0.00000     11.26632         0.019687     -0.003928     -0.232630
      5.02060      5.02060      4.64532        -0.001099      0.001203      0.002955
      5.02060      1.67353      4.64532         0.000828     -0.000565      0.002376
      5.02060     -1.67353      4.64532         0.005312     -0.000031      0.001479
      6.69413     -3.34706      1.97569         0.000889      0.001364      0.000528
      6.69413     -6.69413      1.97569         0.000399      0.005555     -0.005818
      0.00000      0.00000      1.97569         0.023011     -0.004577     -0.224718
      1.67353      5.02060      8.59669         0.000098     -0.005543     -0.005448
      1.67353      1.67353      8.59669        -0.000938     -0.000895      0.000169
      3.34706     -3.34706      1.97569         0.000790     -0.000112     -0.003684
      3.34706     -6.69413      1.97569        -0.001016      0.000697     -0.003189
      5.02060     -1.67353      8.59669        -0.005343      0.000120     -0.006420
      6.69413      3.34707      1.97569        -0.000462     -0.001206     -0.003352
      6.69413      0.00000      1.97569         0.001081     -0.001203      0.000675
      1.67353     -1.67353      8.59669        -0.001169      0.000660      0.000101
      3.34706      3.34707      1.97569         0.000324      0.000621     -0.003527
      3.34706      0.00000      1.97569         0.005739     -0.000194     -0.004756
      0.00000     -3.34707      8.96979        -0.000480     -0.000829     -0.002460
      1.67353      1.67353      2.34879        -0.004779     -0.008754     -0.010797
      1.67353     -1.67353      2.34879        -0.009117      0.003457     -0.009460
      1.67353     -5.02060      2.34879         0.006628     -0.001680     -0.012256
      3.34707     -0.00000      8.96979         0.000812     -0.000617     -0.002800
      5.02060     -5.02060      2.34879        -0.006679      0.001439     -0.012144
      5.02060     -8.36766      2.34879         0.011391     -0.007063     -0.017181
      8.36766      5.02060      2.34879         0.005824      0.011774     -0.015870
      8.36766      1.67353      2.34879         0.000533      0.000985     -0.002401
      0.00000     -0.00000      8.96979         0.001215     -0.000290     -0.023673
      5.02060      5.02060      2.34879        -0.001381     -0.006432     -0.012377
      5.02060      1.67353      2.34879         0.001793      0.006851     -0.011892
      5.02060     -1.67353      2.34879        -0.000936      0.000377     -0.002093
      6.69413     -3.34707      4.27222        -0.006805     -0.000812      0.007346
      8.36766      1.67353     -2.34879         0.000174     -0.001500      0.000598
      0.00000     -0.00000      4.27222         0.001301     -0.000268      0.013010
      0.00000     -3.34707      4.27222        -0.000098      0.001624      0.000658
      0.00000     -6.69413      4.27222         0.007801      0.003999      0.002133
      3.34707     -3.34707      4.27222        -0.002425     -0.006395      0.011848
      3.34707     -6.69413      4.27222         0.002716      0.006725      0.011479
      5.02060     -1.67353     -2.34879         0.001559     -0.000037      0.000318
      6.69413      3.34706      4.27222        -0.006535      0.002405      0.011702
      6.69413     -0.00000      4.27222        -0.001179      0.005349      0.008634
      3.34707      6.69413      4.27222         0.003658     -0.009336      0.000801
      3.34707      3.34706      4.27222         0.006605     -0.002688      0.011744
      3.34707     -0.00000      4.27222        -0.001628     -0.000290      0.000974
      0.01549     -0.00310     -0.01226        -0.065389      0.013069      0.477697
      1.67353      5.02060      6.62100        -0.000559     -0.001252      0.008256
      1.67353      1.67353      6.62101         0.000129      0.000142     -0.002033
      1.67353     -1.67353      6.62101         0.000075     -0.000186     -0.002032
      1.67353     -5.02060      6.62101         0.000063      0.000168      0.001341
      5.02060     -1.67353      6.62101         0.006030      0.000113      0.008164
      6.69413      3.34706     -0.00000         0.000170      0.000202      0.001289
      6.69413      0.00000      0.00000         0.000080     -0.000190     -0.001999
      6.69413     -3.34707     -0.00000         0.000124      0.000147     -0.002008
      6.69413     -6.69413     -0.00000        -0.000561     -0.001260      0.008268
      3.34707      0.00000      0.00000         0.006350      0.000145      0.008361
      3.34706     -3.34706      0.00000         0.000116     -0.000185      0.001334
      5.02060      1.67353      6.62100         0.000158     -0.000269      0.001321
 -----------------------------------------------------------------------------------
    total drift:                                0.000154     -0.000046     -0.000040
```

## Frequencies at the wave vectors that the supercell holds, in THz

(−0.077, 0.385, −0.231): 1.63 1.85 2.17 5.10 5.13 5.65 6.03 6.56 7.53 7.64 7.85 9.06 10.68 18.46 18.72

(0.154, 0.231, 0.462): 1.78 1.93 2.81 3.54 5.08 5.34 5.76 6.75 6.78 7.72 8.78 8.83 9.54 18.34 20.13

(0.462, −0.308, 0.385): 1.94 2.02 2.23 5.42 5.51 6.21 6.40 7.32 7.72 8.21 8.98 9.29 10.02 18.08 18.69

Further known sources of error: the phonons' missing dipole–dipole term.
